# A search for the easiest hydrolysis for F1-1: Na4SrTe2F2

Its self-consistent runs, the preliminary ones and those for corrections included. Energies and band edges depend on the cutoff and k-points, and different programs and functionals share no zero
| Program | Functional | Cutoff (eV) | Cell | Å³/atom | k-points | Energy (eV) | Pressure (GPa) | Largest force (eV/Å) |
| --- | --- | --- | --- | --- | --- | --- | --- | --- |
| VASP | r2scan+rvv10 (spin) | 500 | Sr1F2 | 16.284 | 10 | −38.01568 |  | 0.0000 |
| VASP | r2scan+rvv10 | 600 | Sr1F2 | 15.960 | 8 | −38.01176 | 0.040 | 0.0000 |
| VASP | r2scan+rvv10 | 600 | Sr1F2 | 15.960 | 22 | −38.01267 | 0.046 | 0.0000 |
| VASP | r2scan+rvv10 (spin) | 500 | Sr1Te1 | 37.792 | 8 | −48.85987 |  | 0.0000 |
| VASP | r2scan+rvv10 | 600 | Sr1Te1 | 37.225 | 8 | −48.86227 | −0.003 | 0.0000 |
| VASP | r2scan+rvv10 | 600 | Sr1Te1 | 37.225 | 20 | −48.87360 | −0.071 | 0.0000 |
| VASP | r2scan+rvv10 (spin) | 500 | Na3Te1F1 | 20.095 | 8 | −47.29690 |  | 0.0000 |
| VASP | r2scan+rvv10 | 600 | Na3Te1F1 | 19.891 | 6 | −47.28407 | −0.008 | 0.0000 |
| VASP | r2scan+rvv10 | 600 | Na3Te1F1 | 19.891 | 19 | −47.29899 | 0.017 | 0.0000 |
| VASP | r2scan+rvv10 | 600 | O1H2 | 650.000 | 1 | −15.06426 | −0.002 | 0.0012 |
| VASP | r2scan+rvv10 | 600 | O1H2 | 650.000 | 1 | −15.06427 | −0.002 | 0.0012 |
| VASP | r2scan+rvv10 | 600 | Te1H2 | 650.000 | 1 | −31.05203 | −0.001 | 0.0012 |
| VASP | r2scan+rvv10 (spin) | 500 | Sr4H8O8 | 11.657 | 10 | −191.72966 |  | 0.1626 |
| VASP | r2scan+rvv10 | 600 | Sr4H8O8 | 11.384 | 6 | −191.81208 | 0.023 | 0.0250 |
| VASP | r2scan+rvv10 | 600 | Sr4H8O8 | 11.384 | 28 | −191.81342 | −0.084 | 0.0250 |
| VASP | r2scan+rvv10 (spin) | 500 | Na1F1 | 12.387 | 16 | −12.08489 |  | 0.0000 |
| VASP | r2scan+rvv10 | 600 | Na1F1 | 11.807 | 10 | −12.09076 | −0.020 | 0.0000 |
| VASP | r2scan+rvv10 | 600 | Na1F1 | 11.807 | 35 | −12.09080 | 0.127 | 0.0000 |
| VASP | r2scan+rvv10 (spin) | 500 | Na2Te1 | 31.950 | 8 | −35.13751 |  | 0.0000 |
| VASP | r2scan+rvv10 | 600 | Na2Te1 | 31.648 | 4 | −35.10225 | −0.007 | 0.0000 |
| VASP | r2scan+rvv10 | 600 | Na2Te1 | 31.648 | 16 | −35.14547 | −0.074 | 0.0000 |
